# Searches of neighbouring compositions: LiErAlPbBr9

DFT here is VASP in r²SCAN+rVV10. “The potential” is a learned interatomic potential.

Al2PbBr8, as DFT relaxed it:
P-1; a 7.355, b 9.681, c 9.946, α 87.3, β 90.0, γ 90.0
Al 2i 0.256 0.001 0.177
Al 2i 0.256 0.498 0.323
Pb 2i 0.154 0.250 0.750
Br 2i 0.508 0.960 0.309
Br 2i 0.508 0.540 0.191
Br 2i 0.002 0.042 0.309
Br 2i 0.002 0.458 0.191
Br 2i 0.670 0.807 0.959
Br 2i 0.330 0.307 0.459
Br 2i 0.830 0.184 0.948
Br 2i 0.170 0.684 0.448
Al has 4 Br at 2.30–2.33 Å; Pb has 8 Br at 3.13–3.28 Å.

The relaxation of Al2PbBr8 on the coarser k-mesh, printed by the script:
step   energy/eV  volume/Å³  force/(eV/Å)  pressure/GPa  cycles
   1  -373.71253    694.731        0.1327          0.67      10
   2  -373.72362    708.704        0.1251         0.371       9
   3  -373.73949    707.421        0.0127         0.034       9

VASP's OSZICAR for Al2PbBr8, on the final 3×3×3 k-mesh:
       N       E                     dE             d eps       ncg     rms          rms(c)
DAV:   1    -0.373796724291E+03   -0.37380E+03   -0.33038E+00  3176   0.892E+00    0.258E+00
DAV:   2    -0.373766588755E+03    0.30136E-01   -0.32451E-01  4912   0.252E+00    0.206E+00
DAV:   3    -0.373762385042E+03    0.42037E-02   -0.15785E-01  4400   0.129E+00    0.789E-01
DAV:   4    -0.373757557910E+03    0.48271E-02   -0.25901E-02  4088   0.492E-01    0.472E-01
DAV:   5    -0.373758153800E+03   -0.59589E-03   -0.24506E-03  4208   0.181E-01    0.231E-01
DAV:   6    -0.373757945516E+03    0.20828E-03   -0.33093E-04  4088   0.952E-02    0.994E-02
DAV:   7    -0.373758011134E+03   -0.65618E-04   -0.43253E-05  3912   0.221E-02    0.650E-03
DAV:   8    -0.373758004143E+03    0.69910E-05   -0.27960E-06  2008   0.100E-02    0.255E-02
DAV:   9    -0.373758023273E+03   -0.19130E-04   -0.12067E-06  1972   0.916E-03    0.156E-03
DAV:  10    -0.373758022932E+03    0.34086E-06   -0.64981E-07  1920   0.765E-03
   1 F= -.37375802E+03 E0= -.37375802E+03  d E =-.146860-110

AlPbBr5, as DFT relaxed it:
P-1; a 7.311, b 7.319, c 9.450, α 96.1, β 111.3, γ 91.9
Al 2i 0.109 0.271 0.299
Pb 2i 0.582 0.415 0.222
Br 2i 0.404 0.720 0.068
Br 2i 0.599 0.755 0.500
Br 2i 0.859 0.076 0.302
Br 2i 0.978 0.426 0.688
Br 2i 0.823 0.793 0.921
Al has 4 Br at 2.30–2.33 Å; Pb has 6 Br at 2.86–3.39 Å (and the next at 3.65).

The relaxation of AlPbBr5 on the coarser k-mesh, printed by the script:
step   energy/eV  volume/Å³  force/(eV/Å)  pressure/GPa  cycles
   1  -271.68837    460.202        0.2271         0.671      12
   2  -271.69178    469.465        0.2238         0.435      10
   3  -271.70881     467.13        0.0128          0.02       9

VASP's OSZICAR for AlPbBr5, on the final 3×4×3 k-mesh:
       N       E                     dE             d eps       ncg     rms          rms(c)
DAV:   1    -0.271721819090E+03   -0.27172E+03   -0.21349E+00  3744   0.102E+01    0.180E+00
DAV:   2    -0.271708841512E+03    0.12978E-01   -0.13654E-01  4336   0.202E+00    0.138E+00
DAV:   3    -0.271709234465E+03   -0.39295E-03   -0.58000E-02  4176   0.118E+00    0.710E-01
DAV:   4    -0.271708703582E+03    0.53088E-03   -0.65997E-03  3920   0.371E-01    0.130E-01
DAV:   5    -0.271708785423E+03   -0.81841E-04   -0.66378E-04  4376   0.116E-01    0.288E-02
DAV:   6    -0.271708783997E+03    0.14256E-05   -0.90209E-05  4032   0.509E-02    0.154E-02
DAV:   7    -0.271708796756E+03   -0.12759E-04   -0.19902E-05  3008   0.154E-02    0.474E-03
DAV:   8    -0.271708799105E+03   -0.23489E-05   -0.11369E-06  2072   0.110E-02
   1 F= -.27170880E+03 E0= -.27170880E+03  d E =-.252420E-58

ErAlPbBr8, as DFT relaxed it:
P-1; a 7.044, b 7.130, c 15.164, α 82.9, β 79.7, γ 76.0
Er 2i 0.934 0.248 0.567
Al 2i 0.767 0.230 0.116
Pb 2i 0.679 0.229 0.836
Br 2i 0.488 0.650 0.772
Br 2i 0.598 0.152 0.667
Br 2i 0.980 0.669 0.273
Br 2i 0.265 0.376 0.475
Br 2i 0.833 0.126 0.418
Br 2i 0.768 0.454 0.993
Br 2i 0.275 0.053 0.929
Br 2i 0.939 0.815 0.827
Er has 6 Br at 2.76–2.79 Å; Al has 4 Br at 2.30–2.32 Å; Pb has 6 Br at 2.86–3.40 Å.

The relaxation of ErAlPbBr8 on the coarser k-mesh, printed by the script:
step   energy/eV  volume/Å³  force/(eV/Å)  pressure/GPa  cycles
   1  -434.31261     717.47        0.2194         0.415      12
   2  -434.31264    731.911        0.2188          0.14      10
   3   -434.3299    724.461        0.0133         0.019      10

VASP's OSZICAR for ErAlPbBr8, on the final 4×4×2 k-mesh:
       N       E                     dE             d eps       ncg     rms          rms(c)
DAV:   1    -0.434632174823E+03   -0.43463E+03   -0.53956E+00  8080   0.121E+01    0.304E+00
DAV:   2    -0.434373232803E+03    0.25894E+00   -0.54830E-01  8624   0.464E+00    0.168E+00
DAV:   3    -0.434336714226E+03    0.36519E-01   -0.34899E-01  8640   0.269E+00    0.119E+00
DAV:   4    -0.434337341940E+03   -0.62771E-03   -0.41001E-02  7320   0.872E-01    0.109E+00
DAV:   5    -0.434346411446E+03   -0.90695E-02   -0.25393E-02  7168   0.760E-01    0.588E-01
DAV:   6    -0.434337156797E+03    0.92546E-02   -0.22137E-02  8312   0.669E-01    0.225E-01
DAV:   7    -0.434337319918E+03   -0.16312E-03   -0.23822E-03  7264   0.203E-01    0.260E-01
DAV:   8    -0.434337186563E+03    0.13336E-03   -0.32458E-04  8240   0.881E-02    0.208E-01
DAV:   9    -0.434337040521E+03    0.14604E-03   -0.33914E-04  8200   0.995E-02    0.559E-02
DAV:  10    -0.434337013669E+03    0.26852E-04   -0.54691E-04  8200   0.986E-02    0.937E-02
DAV:  11    -0.434337013629E+03    0.40258E-07   -0.96229E-05  6792   0.449E-02    0.757E-02
DAV:  12    -0.434337009310E+03    0.43186E-05   -0.29057E-06  3136   0.179E-02
   1 F= -.43433701E+03 E0= -.43433701E+03  d E =-.135255E-37

LiErBr4, as DFT relaxed it:
C2/c; a 12.604, b 7.947, c 6.849, α 90.0, β 90.3, γ 90.0
Li 4e 0.000 0.608 0.750
Er 4e 0.000 0.143 0.750
Br 8f 0.877 0.378 0.920
Br 8f 0.623 0.621 0.086
Li has 6 Br at 2.67–2.89 Å; Er has 6 Br at 2.69–2.84 Å.

The relaxation of LiErBr4 on the coarser k-mesh, printed by the script:
step   energy/eV  volume/Å³  force/(eV/Å)  pressure/GPa  cycles
   1  -203.91707    342.032          0.05         0.034       9
   2  -203.91196    348.915        0.0484        -0.304      10
   3  -203.92006    342.962        0.0032         0.008      10

VASP's OSZICAR for LiErBr4, on the final 4×4×4 k-mesh:
       N       E                     dE             d eps       ncg     rms          rms(c)
DAV:   1    -0.203915734921E+03   -0.20392E+03   -0.24118E+00  4688   0.101E+01    0.220E+00
DAV:   2    -0.203921458044E+03   -0.57231E-02   -0.78785E-02  4856   0.242E+00    0.147E+00
DAV:   3    -0.203920933624E+03    0.52442E-03   -0.26192E-02  4600   0.956E-01    0.239E-01
DAV:   4    -0.203920757419E+03    0.17621E-03   -0.29771E-03  4888   0.329E-01    0.899E-02
DAV:   5    -0.203920544308E+03    0.21311E-03   -0.63014E-04  4528   0.136E-01    0.224E-02
DAV:   6    -0.203920543503E+03    0.80534E-06   -0.12205E-04  4296   0.486E-02    0.129E-02
DAV:   7    -0.203920536190E+03    0.73135E-05   -0.42770E-06  2336   0.266E-02    0.484E-03
DAV:   8    -0.203920531641E+03    0.45486E-05   -0.23849E-06  2400   0.238E-02    0.293E-03
DAV:   9    -0.203920529095E+03    0.25463E-05   -0.17901E-06  2128   0.219E-02
   1 F= -.20392053E+03 E0= -.20392053E+03  d E =-.908164E-11

AlBr3, as DFT relaxed it:
C2/m; a 6.329, b 10.957, c 6.544, α 90.0, β 108.2, γ 90.0
Al 4g 0.500 0.333 0.000
Br 4i 0.219 0.000 0.233
Br 8j 0.249 0.177 0.770
Al has 6 Br at 2.50 Å.

The relaxation of AlBr3 on the coarser k-mesh, printed by the script:
step   energy/eV  volume/Å³  force/(eV/Å)  pressure/GPa  cycles
   1  -101.70436    227.678        0.0432        -0.844      10
   2  -101.72201    223.145        0.0426          -0.6      10
   3  -101.73638    215.375        0.0068        -0.054      10
   4  -101.73674    215.507        0.0036         0.015       8

VASP's OSZICAR for AlBr3, on the final 5×5×4 k-mesh:
       N       E                     dE             d eps       ncg     rms          rms(c)
DAV:   1    -0.101777725226E+03   -0.10178E+03   -0.12342E+00  2664   0.642E+00    0.168E+00
DAV:   2    -0.101739800990E+03    0.37924E-01   -0.97588E-02  3104   0.142E+00    0.131E+00
DAV:   3    -0.101738128458E+03    0.16725E-02   -0.44078E-02  3192   0.846E-01    0.865E-01
DAV:   4    -0.101738535980E+03   -0.40752E-03   -0.56082E-03  3128   0.370E-01    0.758E-02
DAV:   5    -0.101738261678E+03    0.27430E-03   -0.70616E-04  3104   0.144E-01    0.230E-02
DAV:   6    -0.101738295085E+03   -0.33407E-04   -0.11045E-04  3512   0.452E-02    0.666E-02
DAV:   7    -0.101738280044E+03    0.15041E-04   -0.77431E-06  2968   0.118E-02    0.314E-02
DAV:   8    -0.101738278187E+03    0.18571E-05   -0.67576E-07  2056   0.404E-03
   1 F= -.10173828E+03 E0= -.10173828E+03  d E =-.663184E-19

The lowest states of the two searches for ErPbBr5, in the potential:
group  atoms  Å³/atom  meV/atom
P21/c     28    34.15       0.0
P21/c     28    34.15       0.0
Cmcm      14    31.70       1.7
Cmcm      14    31.71       1.7
C2/m      14    32.02       4.8
P-1       14    33.69       5.8
P-1       14    29.26       7.0
Pnma      28    31.40       8.6
Pnma      28    31.40       8.6
Pnma      28    32.21       9.3
Pnma      28    32.20       9.3
P-1       14    29.24      10.3

The lowest of them:
P21/c; a 9.744, b 7.463, c 14.978, α 90.0, β 118.6, γ 90.0
Er 4e 0.803 0.647 0.943
Pb 4e 0.579 0.767 0.624
Br 4e 0.105 0.817 0.600
Br 4e 0.281 0.561 0.935
Br 4e 0.495 0.412 0.214
Br 4e 0.876 0.694 0.307
Br 4e 0.709 0.943 0.010
Er has 6 Br at 2.73–2.81 Å; Pb has 6 Br at 2.89–3.20 Å (and the next at 3.52).

The lowest states of the two searches for ErPb2Br7, in the potential:
group  atoms  Å³/atom  meV/atom
C2/m      10    31.70       0.0
C2/m      10    31.71       0.0
P1        30    31.66      10.9
P1        20    31.27      11.3
P1        20    31.25      11.3
P1        30    31.63      11.7
P1        30    31.73      11.8
P1        30    31.75      12.9
P1        20    31.35      13.3
P1        30    31.76      13.7
P1        20    32.56      15.9
P1        20    29.63      16.0

The lowest of them:
C2/m; a 13.169, b 4.130, c 12.296, α 90.0, β 108.6, γ 90.0
Er 2d 0.000 0.500 0.500
Pb 4i 0.902 0.000 0.126
Br 2b 0.000 0.500 0.000
Br 4i 0.741 0.500 0.128
Br 4i 0.145 0.000 0.592
Br 4i 0.055 0.500 0.304
Er has 6 Br at 2.73–2.80 Å; Pb has 7 Br at 2.96–3.21 Å (and the next at 3.71).

The lowest states of the two searches for LiErBr4, in the potential:
group  atoms  Å³/atom  meV/atom
C2/c      12    28.50       0.0
C2/c      12    28.61       0.1
P2/c      24    28.56       0.1
P-1       12    28.52       0.2
P1        24    28.56       0.3
P2        24    28.56       0.3
Cc        24    28.57       0.3
P-1       12    28.63       0.5
P-1       18    28.52       2.9
P-1       18    28.55       3.4
P-1       24    28.68       5.8
P-1       24    28.61       5.8

The lowest of them:
C2/c; a 12.531, b 7.956, c 6.861, α 90.0, β 90.3, γ 90.0
Li 4e 0.000 0.608 0.750
Er 4e 0.000 0.143 0.750
Br 8f 0.878 0.379 0.921
Br 8f 0.623 0.620 0.087
Li has 6 Br at 2.66–2.89 Å; Er has 6 Br at 2.69–2.83 Å.

The lowest states of the two searches for ErAlBr6, in the potential:
group  atoms  Å³/atom  meV/atom
P1        24    30.13       0.0
C2/m      32    30.42       0.1
P-1       32    30.30       0.6
P2/m      16    30.32       0.9
P2/m      16    30.31       0.9
P-1       16    30.16       1.0
P1        24    30.30       1.1
P-1       16    30.25       1.6
P-1       16    30.24       1.6
C2/c      16    30.18       1.6
C2/c      16    30.18       1.6
P1        24    30.48       1.7

The lowest of them:
P1; a 7.346, b 9.864, c 11.580, α 112.9, β 104.7, γ 97.4
Er 0.984 0.492 0.323
Er 0.344 0.848 0.336
Er 0.008 0.500 0.679
Al 0.654 0.158 0.989
Al 0.666 0.167 0.680
Al 0.346 0.846 0.000
Br 0.712 0.989 0.783
Br 0.380 0.619 0.415
Br 0.396 0.654 0.798
Br 0.919 0.679 0.550
Br 0.301 0.024 0.897
Br 0.308 0.043 0.570
Br 0.413 0.672 0.106
Br 0.025 0.292 0.783
Br 0.011 0.278 0.093
Br 0.600 0.332 0.883
Br 0.950 0.715 0.236
Br 0.990 0.727 0.907
Br 0.061 0.308 0.449
Br 0.699 0.976 0.088
Br 0.732 0.993 0.481
Br 0.295 0.029 0.206
Br 0.616 0.357 0.591
Br 0.595 0.346 0.187
Er has 6 Br at 2.75–2.77 Å; Al has 6 Br at 2.48–2.52 Å.

The lowest states of the two searches for ErAl3Br12, in the potential:
group  atoms  Å³/atom  meV/atom
P-1       32    28.13       0.0
P-1       32    28.18       0.3
P-1       32    28.24       1.2
P-1       32    28.29       1.3
C2/m      32    28.46       1.6
P-1       32    28.36       1.8
P-1       32    28.35       1.9
P-1       32    28.30       2.0
P-1       32    28.46       2.1
P-1       32    28.46       2.1
P-1       32    28.29       2.4
P-1       32    28.32       2.4

The lowest of them:
P-1; a 6.384, b 7.192, c 21.919, α 86.9, β 81.9, γ 64.6
Er 2i 0.749 0.055 0.449
Al 2i 0.750 0.540 0.961
Al 2i 0.248 0.778 0.722
Al 2i 0.748 0.700 0.801
Br 2i 0.317 0.744 0.984
Br 2i 0.818 0.675 0.054
Br 2i 0.222 0.168 0.100
Br 2i 0.817 0.984 0.745
Br 2i 0.317 0.912 0.816
Br 2i 0.720 0.408 0.862
Br 2i 0.679 0.564 0.707
Br 2i 0.180 0.497 0.779
Br 2i 0.283 0.075 0.664
Br 2i 0.282 0.276 0.485
Br 2i 0.783 0.193 0.562
Br 2i 0.213 0.634 0.624
Er has 6 Br at 2.73–2.79 Å; Al has 6 Br at 2.48–2.50 Å.

The lowest states of the two searches for AlPbBr5, in the potential:
group  atoms  Å³/atom  meV/atom
P-1       14    32.87       0.0
Cc        14    31.63       0.0
P21/c     28    32.65       1.6
P-1       28    33.22       2.9
P-1       14    33.24       2.9
P-1       14    33.27       6.6
I-4       28    32.11       7.3
I-4       28    32.11       7.3
P21/c     28    33.83       7.4
P21/c     28    33.84       7.4
P-1       14    32.53       9.7
P-1       14    32.53       9.7

The lowest of them:
P-1; a 7.257, b 7.299, c 9.409, α 111.4, β 95.8, γ 91.9
Al 2i 0.730 0.889 0.699
Pb 2i 0.587 0.418 0.780
Br 2i 0.281 0.596 0.932
Br 2i 0.246 0.403 0.502
Br 2i 0.927 0.139 0.698
Br 2i 0.572 0.021 0.310
Br 2i 0.205 0.179 0.080
Al has 4 Br at 2.29–2.32 Å; Pb has 6 Br at 2.82–3.38 Å (and the next at 3.65).

The lowest states of the two searches for LiErPbBr6, in the potential:
group  atoms  Å³/atom  meV/atom
P-1       36    30.45       0.0
P-1       36    30.48       0.1
P1        18    30.42       0.7
P1        18    30.32       1.3
C2         9    30.66       1.5
C2         9    30.65       1.6
P-1       18    30.57       1.6
P-1       18    30.56       1.6
P1        18    30.58       1.7
C2/c      18    30.50       1.8
P21       18    30.59       1.8
C2        18    30.61       1.8

The lowest of them:
P-1; a 7.825, b 10.605, c 14.004, α 101.3, β 105.0, γ 91.9
Li 1a 0.000 0.000 0.000
Li 2i 0.189 0.456 0.748
Li 1f 0.500 0.000 0.500
Er 2i 0.884 0.166 0.748
Er 2i 0.612 0.834 0.751
Pb 2i 0.709 0.637 0.983
Pb 2i 0.775 0.371 0.511
Br 2i 0.806 0.917 0.627
Br 2i 0.318 0.900 0.620
Br 2i 0.556 0.583 0.644
Br 2i 0.692 0.085 0.872
Br 2i 0.927 0.779 0.871
Br 2i 0.571 0.223 0.628
Br 2i 0.464 0.399 0.863
Br 2i 0.954 0.420 0.852
Br 2i 0.180 0.099 0.877
Br 2i 0.039 0.600 0.638
Br 2i 0.074 0.233 0.622
Br 2i 0.426 0.772 0.879
Li has 4 or 6 Br at 2.49–2.89 Å; Er has 6 Br at 2.74–2.82 Å; Pb has 6 or 7 Br at 2.88–3.42 Å (and the next at 3.57).

The lowest states of the two searches for ErAlPbBr8, in the potential:
group  atoms  Å³/atom  meV/atom
P-1       22    32.61       0.0
P-1       22    33.54      15.0
P-1       22    33.56      15.4
P-1       22    33.55      15.4
P1        22    33.64      15.6
P1        22    33.98      15.9
P-1       22    32.43      16.9
P1        44    33.54      18.2
P1        22    32.66      18.2
P-1       22    32.75      20.9
P-1       22    32.63      22.1
P-1       22    32.84      23.8

The lowest of them:
P1; a 7.022, b 7.107, c 15.136, α 82.9, β 79.6, γ 75.7
Er 0.434 0.642 0.567
Er 0.567 0.147 0.433
Al 0.267 0.624 0.116
Al 0.733 0.165 0.884
Pb 0.179 0.626 0.836
Pb 0.820 0.164 0.164
Br 0.989 0.047 0.773
Br 0.010 0.742 0.227
Br 0.096 0.549 0.668
Br 0.905 0.240 0.331
Br 0.481 0.063 0.272
Br 0.519 0.726 0.728
Br 0.767 0.768 0.475
Br 0.333 0.523 0.418
Br 0.668 0.267 0.582
Br 0.234 0.022 0.525
Br 0.267 0.849 0.993
Br 0.774 0.447 0.929
Br 0.439 0.211 0.828
Br 0.560 0.578 0.173
Br 0.227 0.341 0.071
Br 0.733 0.939 0.006
Er has 6 Br at 2.76–2.78 Å; Al has 4 Br at 2.29–2.31 Å; Pb has 5 Br at 2.83–3.26 Å (and the next at 3.41).

The lowest states of the two searches for LiErAlBr7, in the potential:
group  atoms  Å³/atom  meV/atom
P1        40    33.21       0.0
P1        60    33.24       0.2
P1        40    33.33       0.3
P1        20    33.41       0.5
P1        20    33.40       0.5
P-1       20    33.70       0.5
P1        20    33.70       0.6
P-1       20    31.02       0.9
P1        20    33.69       0.9
P1        20    33.86       1.1
P1        20    33.89       1.1
P1        20    33.96       1.2

The lowest of them:
P1; a 6.888, b 7.213, c 30.497, α 84.6, β 85.4, γ 61.8
Li 0.499 0.849 0.282
Li 0.936 0.077 0.211
Li 0.358 0.896 0.780
Li 0.796 0.121 0.709
Er 0.809 0.657 0.495
Er 0.481 0.306 0.496
Er 0.871 0.681 0.996
Er 0.542 0.331 0.996
Al 0.985 0.254 0.304
Al 0.450 0.671 0.188
Al 0.844 0.301 0.803
Al 0.309 0.716 0.687
Br 0.722 0.157 0.290
Br 0.263 0.685 0.255
Br 0.145 0.369 0.443
Br 0.145 0.594 0.548
Br 0.511 0.631 0.444
Br 0.835 0.991 0.048
Br 0.184 0.364 0.049
Br 0.549 0.629 0.046
Br 0.825 0.584 0.330
Br 0.173 0.239 0.237
Br 0.243 0.014 0.351
Br 0.714 0.768 0.202
Br 0.610 0.341 0.162
Br 0.191 0.913 0.142
Br 0.583 0.200 0.789
Br 0.122 0.731 0.754
Br 0.576 0.021 0.943
Br 0.230 0.648 0.943
Br 0.866 0.382 0.946
Br 0.796 0.000 0.443
Br 0.495 0.963 0.548
Br 0.779 0.332 0.547
Br 0.679 0.630 0.829
Br 0.030 0.287 0.735
Br 0.105 0.062 0.849
Br 0.571 0.815 0.701
Br 0.470 0.386 0.661
Br 0.050 0.955 0.640
Li has 5 Br at 2.60–2.95 Å (and the next at 3.27); Er has 6 Br at 2.75–2.79 Å; Al has 4 Br at 2.29–2.32 Å.

The lowest states of the two searches for LiAlPbBr6, in the potential:
group  atoms  Å³/atom  meV/atom
P-1       18    30.83       0.0
P-1       18    30.84       0.0
P1        18    30.74       0.3
P21       18    30.72       0.3
P1        18    30.95       0.9
P1        18    29.23       3.0
P-1       18    30.91       3.0
P1        18    29.85       3.6
P-1       18    31.60       6.7
P1        36    29.14       6.7
P1        18    30.40       6.8
P-1       18    29.94       7.0

The lowest of them:
P1; a 7.336, b 7.539, c 10.808, α 108.5, β 100.7, γ 91.4
Li 0.254 0.780 0.561
Li 0.192 0.221 0.439
Al 0.936 0.304 0.103
Al 0.509 0.696 0.896
Pb 0.725 0.680 0.358
Pb 0.721 0.320 0.641
Br 0.463 0.497 0.481
Br 0.983 0.504 0.519
Br 0.459 0.988 0.474
Br 0.986 0.013 0.526
Br 0.117 0.107 0.186
Br 0.807 0.716 0.860
Br 0.051 0.616 0.206
Br 0.393 0.385 0.792
Br 0.500 0.786 0.118
Br 0.944 0.213 0.881
Br 0.330 0.894 0.814
Br 0.638 0.284 0.141
Li has 5 Br at 2.54–2.72 Å; Al has 4 Br at 2.29–2.32 Å; Pb has 7 Br at 2.96–3.17 Å.

The lowest states of the two searches for LiAlBr4, in the potential:
group  atoms  Å³/atom  meV/atom
P21/c     24    27.75       0.0
P21/c     24    27.75       0.0
P-1       12    27.92       1.0
C2/m      12    27.92       1.0
P21/m     12    28.14       2.4
P21/m     12    28.12       2.4
P-42c     12    29.66       3.2
P-42c     12    29.65       3.2
I-4        6    29.59       3.5
I-4        6    29.59       3.5
Pmn21     12    29.12       3.8
Pmn21     12    29.11       3.8

The lowest of them:
P21/c; a 7.342, b 6.750, c 13.454, α 90.0, β 93.0, γ 90.0
Li 4e 0.349 0.509 0.127
Al 4e 0.795 0.177 0.600
Br 4e 0.809 0.326 0.448
Br 4e 0.691 0.858 0.568
Br 4e 0.565 0.322 0.687
Br 4e 0.064 0.185 0.692
Li has 6 Br at 2.61–2.83 Å; Al has 4 Br at 2.28–2.32 Å.

The lowest states of the two searches for Al2PbBr8, in the potential:
group  atoms  Å³/atom  meV/atom
P2/c      22    31.58       0.0
Pca21     44    33.27       1.1
Pca21     44    33.27       1.1
P2/c      22    31.71       1.2
P2/c      22    31.70       1.2
P-1       22    32.33       1.8
P2/c      22    32.26       2.0
Pc        44    33.48       2.1
Pc        44    33.48       2.1
Pc        22    33.66       2.6
C2/c      22    32.00       2.7
C2/c      22    32.63       4.8

The lowest of them:
P-1; a 7.300, b 9.638, c 9.883, α 87.6, β 90.0, γ 90.0
Al 2i 0.257 0.002 0.177
Al 2i 0.257 0.498 0.323
Pb 2i 0.151 0.250 0.750
Br 2i 0.509 0.961 0.311
Br 2i 0.509 0.539 0.189
Br 2i 0.001 0.041 0.308
Br 2i 0.001 0.458 0.192
Br 2i 0.670 0.808 0.960
Br 2i 0.330 0.307 0.460
Br 2i 0.829 0.185 0.947
Br 2i 0.171 0.685 0.447
Al has 4 Br at 2.29–2.32 Å; Pb has 8 Br at 3.09–3.28 Å.
